# Phonons of S455 in DFT: SrCuHg3Au2I12

Calculated with VASP (r²SCAN+rVV10) and phonopy.

## The displacements

| Run | Atom | Displacement (Å) | Energy above the undisplaced cell (meV) | Restoring force over displacement (eV/Å²) | Electronic steps |
| --- | --- | --- | --- | --- | --- |
| 1 | Cu 1 | 0.0200 −0.0000 −0.0000 | 0.31 | 1.667 | 21 |
| 2 | Cu 1 | 0.0073 0.0186 −0.0000 | 0.96 | 4.174 | 29 |
| 3 | Cu 1 | −0.0015 −0.0036 0.0196 | 0.77 | 3.859 | 22 |
| 4 | Sr 3 | 0.0200 −0.0000 −0.0000 | 0.89 | 4.462 | 40 |
| 5 | Sr 3 | 0.0073 0.0186 −0.0000 | 0.44 | 2.767 | 19 |
| 6 | Sr 3 | −0.0015 −0.0036 0.0196 | 0.70 | 3.754 | 25 |
| 7 | I 5 | 0.0200 −0.0000 −0.0000 | 0.50 | 2.769 | 19 |
| 8 | I 5 | 0.0073 0.0186 −0.0000 | 0.48 | 2.194 | 19 |
| 9 | I 5 | −0.0015 −0.0036 0.0196 | 0.89 | 4.884 | 18 |
| 10 | I 7 | 0.0200 −0.0000 −0.0000 | 0.64 | 5.015 | 19 |
| 11 | I 7 | 0.0073 0.0186 −0.0000 | 0.14 | 1.800 | 20 |
| 12 | I 7 | −0.0015 −0.0036 0.0196 | 0.92 | 4.318 | 23 |
| 13 | I 9 | 0.0200 −0.0000 −0.0000 | 0.32 | 1.427 | 19 |
| 14 | I 9 | 0.0073 0.0186 −0.0000 | 0.80 | 3.940 | 19 |
| 15 | I 9 | −0.0015 −0.0036 0.0196 | 0.88 | 4.265 | 34 |
| 16 | I 11 | 0.0200 −0.0000 −0.0000 | 0.59 | 2.971 | 19 |
| 17 | I 11 | 0.0073 0.0186 −0.0000 | 0.66 | 3.227 | 18 |
| 18 | I 11 | −0.0015 −0.0036 0.0196 | 0.96 | 5.117 | 20 |
| 19 | I 13 | 0.0200 −0.0000 −0.0000 | 0.49 | 2.490 | 18 |
| 20 | I 13 | 0.0073 0.0186 −0.0000 | 0.51 | 2.505 | 30 |
| 21 | I 13 | −0.0015 −0.0036 0.0196 | 0.70 | 3.427 | 19 |
| 22 | I 15 | 0.0200 −0.0000 −0.0000 | 0.41 | 2.288 | 26 |
| 23 | I 15 | 0.0073 0.0186 −0.0000 | 0.85 | 4.966 | 27 |
| 24 | I 15 | −0.0015 −0.0036 0.0196 | 0.46 | 2.615 | 27 |
| 25 | I 17 | 0.0200 −0.0000 −0.0000 | 0.87 | 4.427 | 20 |
| 26 | I 17 | 0.0073 0.0186 −0.0000 | 0.22 | 1.406 | 19 |
| 27 | I 17 | −0.0015 −0.0036 0.0196 | 0.91 | 4.695 | 23 |
| 28 | I 19 | 0.0200 −0.0000 −0.0000 | 1.07 | 5.079 | 36 |
| 29 | I 19 | 0.0073 0.0186 −0.0000 | 1.41 | 7.038 | 24 |
| 30 | I 19 | −0.0015 −0.0036 0.0196 | 1.00 | 4.328 | 23 |
| 31 | I 21 | 0.0200 −0.0000 −0.0000 | 0.66 | 3.315 | 19 |
| 32 | I 21 | 0.0073 0.0186 −0.0000 | 0.42 | 1.857 | 24 |
| 33 | I 21 | −0.0015 −0.0036 0.0196 | 0.88 | 4.688 | 18 |
| 34 | I 23 | 0.0200 −0.0000 −0.0000 | 0.80 | 3.830 | 20 |
| 35 | I 23 | 0.0073 0.0186 −0.0000 | 0.28 | 1.370 | 19 |
| 36 | I 23 | −0.0015 −0.0036 0.0196 | 1.03 | 4.995 | 18 |
| 37 | I 25 | 0.0200 −0.0000 −0.0000 | 0.66 | 3.683 | 19 |
| 38 | I 25 | 0.0073 0.0186 −0.0000 | 0.36 | 2.134 | 20 |
| 39 | I 25 | −0.0015 −0.0036 0.0196 | 1.07 | 5.452 | 28 |
| 40 | I 27 | 0.0200 −0.0000 −0.0000 | 0.94 | 5.024 | 49 |
| 41 | I 27 | 0.0073 0.0186 −0.0000 | 1.44 | 8.165 | 41 |
| 42 | I 27 | −0.0015 −0.0036 0.0196 | 0.62 | 2.990 | 41 |
| 43 | Au 29 | 0.0200 −0.0000 −0.0000 | 1.45 | 6.824 | 25 |
| 44 | Au 29 | 0.0073 0.0186 −0.0000 | 0.27 | 0.750 | 25 |
| 45 | Au 29 | −0.0015 −0.0036 0.0196 | 0.88 | 5.962 | 41 |
| 46 | Au 31 | 0.0200 −0.0000 −0.0000 | 1.34 | 6.178 | 23 |
| 47 | Au 31 | 0.0073 0.0186 −0.0000 | 2.39 | 12.180 | 28 |
| 48 | Au 31 | −0.0015 −0.0036 0.0196 | 0.79 | 3.685 | 43 |
| 49 | Hg 33 | 0.0200 −0.0000 −0.0000 | 1.26 | 5.855 | 34 |
| 50 | Hg 33 | 0.0073 0.0186 −0.0000 | 0.22 | 0.751 | 18 |
| 51 | Hg 33 | −0.0015 −0.0036 0.0196 | 1.47 | 7.002 | 18 |
| 52 | Hg 35 | 0.0200 −0.0000 −0.0000 | 1.11 | 5.284 | 31 |
| 53 | Hg 35 | 0.0073 0.0186 −0.0000 | 0.64 | 3.532 | 22 |
| 54 | Hg 35 | −0.0015 −0.0036 0.0196 | 1.72 | 8.398 | 18 |
| 55 | Hg 37 | 0.0200 −0.0000 −0.0000 | 1.10 | 5.674 | 27 |
| 56 | Hg 37 | 0.0073 0.0186 −0.0000 | 0.12 | 0.871 | 23 |
| 57 | Hg 37 | −0.0015 −0.0036 0.0196 | 1.68 | 7.931 | 19 |
| 58 | Cu 1 | −0.0200 0.0000 0.0000 | 0.39 | 1.858 | 19 |
| 59 | Cu 1 | −0.0073 −0.0186 0.0000 | 0.67 | 4.126 | 18 |
| 60 | Cu 1 | 0.0015 0.0036 −0.0196 | 0.76 | 4.187 | 18 |
| 61 | Sr 3 | −0.0200 0.0000 0.0000 | 0.84 | 4.477 | 121 |
| 62 | Sr 3 | −0.0073 −0.0186 0.0000 | 0.56 | 2.761 | 30 |
| 63 | Sr 3 | 0.0015 0.0036 −0.0196 | 0.81 | 3.866 | 18 |
| 64 | I 5 | −0.0200 0.0000 0.0000 | 0.59 | 2.759 | 20 |
| 65 | I 5 | −0.0073 −0.0186 0.0000 | 0.38 | 2.236 | 19 |
| 66 | I 5 | 0.0015 0.0036 −0.0196 | 1.00 | 4.685 | 19 |
| 67 | I 7 | −0.0200 0.0000 0.0000 | 1.21 | 5.289 | 24 |
| 68 | I 7 | −0.0073 −0.0186 0.0000 | 0.57 | 1.826 | 18 |
| 69 | I 7 | 0.0015 0.0036 −0.0196 | 0.78 | 4.350 | 19 |
| 70 | I 9 | −0.0200 0.0000 0.0000 | 0.24 | 1.441 | 26 |
| 71 | I 9 | −0.0073 −0.0186 0.0000 | 0.76 | 3.962 | 32 |
| 72 | I 9 | 0.0015 0.0036 −0.0196 | 0.78 | 4.145 | 18 |
| 73 | I 11 | −0.0200 0.0000 0.0000 | 0.58 | 2.945 | 18 |
| 74 | I 11 | −0.0073 −0.0186 0.0000 | 0.61 | 3.186 | 22 |
| 75 | I 11 | 0.0015 0.0036 −0.0196 | 1.10 | 5.315 | 25 |
| 76 | I 13 | −0.0200 0.0000 0.0000 | 0.49 | 2.479 | 19 |
| 77 | I 13 | −0.0073 −0.0186 0.0000 | 0.50 | 2.596 | 21 |
| 78 | I 13 | 0.0015 0.0036 −0.0196 | 0.65 | 3.353 | 19 |
| 79 | I 15 | −0.0200 0.0000 0.0000 | 0.49 | 2.286 | 18 |
| 80 | I 15 | −0.0073 −0.0186 0.0000 | 1.02 | 4.763 | 24 |
| 81 | I 15 | 0.0015 0.0036 −0.0196 | 0.60 | 2.710 | 18 |
| 82 | I 17 | −0.0200 0.0000 0.0000 | 0.91 | 4.509 | 19 |
| 83 | I 17 | −0.0073 −0.0186 0.0000 | 0.33 | 1.419 | 18 |
| 84 | I 17 | 0.0015 0.0036 −0.0196 | 0.95 | 4.742 | 18 |
| 85 | I 19 | −0.0200 0.0000 0.0000 | 0.96 | 5.162 | 21 |
| 86 | I 19 | −0.0073 −0.0186 0.0000 | 1.48 | 7.504 | 20 |
| 87 | I 19 | 0.0015 0.0036 −0.0196 | 0.71 | 4.210 | 25 |
| 88 | I 21 | −0.0200 0.0000 0.0000 | 0.66 | 3.347 | 20 |
| 89 | I 21 | −0.0073 −0.0186 0.0000 | 0.30 | 1.859 | 18 |
| 90 | I 21 | 0.0015 0.0036 −0.0196 | 1.00 | 4.798 | 18 |
| 91 | I 23 | −0.0200 0.0000 0.0000 | 0.70 | 3.747 | 19 |
| 92 | I 23 | −0.0073 −0.0186 0.0000 | 0.25 | 1.317 | 18 |
| 93 | I 23 | 0.0015 0.0036 −0.0196 | 0.94 | 4.855 | 19 |
| 94 | I 25 | −0.0200 0.0000 0.0000 | 0.80 | 3.751 | 19 |
| 95 | I 25 | −0.0073 −0.0186 0.0000 | 0.45 | 2.123 | 28 |
| 96 | I 25 | 0.0015 0.0036 −0.0196 | 1.03 | 5.143 | 19 |
| 97 | I 27 | −0.0200 0.0000 0.0000 | 1.03 | 5.001 | 40 |
| 98 | I 27 | −0.0073 −0.0186 0.0000 | 1.51 | 7.407 | 40 |
| 99 | I 27 | 0.0015 0.0036 −0.0196 | 0.55 | 2.901 | 5 |
| 100 | Au 29 | −0.0200 0.0000 0.0000 | 1.21 | 6.690 | 22 |
| 101 | Au 29 | −0.0073 −0.0186 0.0000 | −0.01 | 0.857 | 23 |
| 102 | Au 29 | 0.0015 0.0036 −0.0196 | 1.54 | 6.394 | 22 |
| 103 | Au 31 | −0.0200 0.0000 0.0000 | 1.12 | 6.358 | 23 |
| 104 | Au 31 | −0.0073 −0.0186 0.0000 | 2.46 | 12.245 | 29 |
| 105 | Au 31 | 0.0015 0.0036 −0.0196 | 0.61 | 3.404 | 27 |
| 106 | Hg 33 | −0.0200 0.0000 0.0000 | 1.04 | 5.754 | 27 |
| 107 | Hg 33 | −0.0073 −0.0186 0.0000 | 0.06 | 0.716 | 26 |
| 108 | Hg 33 | 0.0015 0.0036 −0.0196 | 1.38 | 7.335 | 19 |
| 109 | Hg 35 | −0.0200 0.0000 0.0000 | 0.97 | 5.271 | 26 |
| 110 | Hg 35 | −0.0073 −0.0186 0.0000 | 0.73 | 3.496 | 28 |
| 111 | Hg 35 | 0.0015 0.0036 −0.0196 | 1.63 | 8.394 | 22 |
| 112 | Hg 37 | −0.0200 0.0000 0.0000 | 1.19 | 5.809 | 23 |
| 113 | Hg 37 | −0.0073 −0.0186 0.0000 | 0.19 | 0.766 | 20 |
| 114 | Hg 37 | 0.0015 0.0036 −0.0196 | 1.48 | 7.972 | 18 |

## The run that the report quotes

```
DAV:  23    -0.115221024531E+04    0.13757E-04   -0.51335E-05 14176   0.274E-02    0.132E-01
DAV:  24    -0.115221024258E+04    0.27267E-05   -0.31616E-06  8560   0.897E-03    0.129E-01
DAV:  25    -0.115221023031E+04    0.12273E-04   -0.24194E-06  7552   0.177E-02    0.119E-01
DAV:  26    -0.115221021516E+04    0.15148E-04   -0.26001E-05 13864   0.311E-02    0.104E-01
DAV:  27    -0.115221020888E+04    0.62849E-05   -0.96144E-06  9352   0.238E-02    0.882E-02
DAV:  28    -0.115221020668E+04    0.21946E-05   -0.23347E-05 11824   0.285E-02    0.628E-02
DAV:  29    -0.115221020642E+04    0.26292E-06   -0.59152E-06  9184   0.116E-02
   1 F= -.11522102E+04 E0= -.11521826E+04  d E =-.552416E-01
```

```
  FREE ENERGIE OF THE ION-ELECTRON SYSTEM (eV)
  ---------------------------------------------------
  free  energy   TOTEN  =     -1152.21020642 eV

  energy  without entropy=    -1152.15496481  energy(sigma->0) =    -1152.18258561
 POSITION                                       TOTAL-FORCE (eV/Angst)
 -----------------------------------------------------------------------------------
     10.46609      4.90282      2.97592         0.012004     -0.028550     -0.022073
      6.10064      4.90588      2.97841        -0.002547     -0.006774     -0.002512
      6.71543      0.76133     19.97530         0.000370      0.001237      0.002382
      2.34998      0.76440     19.97779         0.000049      0.001434      0.002595
      7.79324      5.05536     10.92559         0.002198     -0.002522      0.001994
      3.42779      5.05842     10.92807         0.002407     -0.002646      0.002460
      2.69935     -1.15711      8.15946         0.005526      0.002405      0.011349
      7.06480     -1.16017      8.15697         0.009617      0.005367      0.005517
     10.36028      6.72073      1.16384         0.000121      0.000200     -0.007568
      5.99483      6.72380      1.16633        -0.000572     -0.000146     -0.003562
      2.60825     -2.43988     18.38488        -0.000200     -0.001852      0.002715
      6.97370     -2.44294     18.38239        -0.000292     -0.001960      0.002877
      8.86460      1.37381     17.61775         0.000274     -0.000689     -0.002334
      4.49915      1.37687     17.62023         0.000346     -0.000255     -0.001908
      1.70679      2.68132      1.63635         0.001090      0.002392      0.002852
      6.07224      2.67826      1.63386         0.001132      0.001172      0.002542
      2.38329      3.25249     14.70209         0.001331      0.001954      0.001524
      6.74874      3.24943     14.69960         0.001438      0.001983      0.001447
      3.69194      0.72945      4.61364         0.000468     -0.003071     -0.005670
      8.05739      0.72638      4.61115        -0.072246     -0.091960     -0.010456
      8.88679      0.99775     11.45110         0.000396     -0.003232      0.001381
      4.52134      1.00081     11.45358         0.000412     -0.003252      0.001279
      1.31572      2.84777      7.64895        -0.002082     -0.000779     -0.001059
      5.68117      2.84470      7.64646        -0.002505     -0.001294     -0.001488
      1.59963     -1.04784     14.44693         0.004353      0.002021     -0.000283
      5.96508     -1.05090     14.44445         0.004257      0.002053     -0.000199
      8.19414      4.65827      4.57290        -0.063423     -0.102207      0.010981
      3.82869      4.66134      4.57539         0.011781      0.002323      0.001005
      0.66995     -0.33787      6.68461        -0.008848      0.000247     -0.002757
      5.03540     -0.34093      6.68212        -0.002991     -0.002691     -0.007726
      9.62104      6.84759      4.48382         0.113641      0.219955      0.030990
      5.26291      6.86927      4.48629        -0.005640      0.006274      0.003487
      9.26194      4.03508     12.93563        -0.004829     -0.002716     -0.003350
      4.89649      4.03814     12.93812        -0.004861     -0.002654     -0.003396
     -0.21030     -1.44560     16.40825        -0.003278      0.004167     -0.000962
      4.15515     -1.44866     16.40577        -0.003567      0.003847     -0.000832
      2.98128      2.15084      9.61344         0.002264      0.000101     -0.005667
      7.34673      2.14778      9.61095         0.002405      0.000115     -0.005575
 -----------------------------------------------------------------------------------
    total drift:                               -0.011011      0.007664      0.000993
```

## Frequencies at the wave vectors that the supercell holds, in THz

(0.500, 0.500, 0.000): 0.38 0.52 0.65 0.71 0.75 0.78 0.81 0.83 1.02 1.10 1.14 1.20 1.24 1.28 1.31 1.34 1.37 1.42 1.43 1.48 1.52 1.54 1.60 1.63 1.64 1.67 1.76 1.82 1.94 1.96 2.03 2.06 2.09 2.32 2.34 2.37 2.43 2.44 2.52 2.69 2.77 3.35 3.37 3.45 3.62 3.70 3.84 3.99 4.16 4.27 4.79 4.98 5.15 5.31 5.51 5.54 5.75

Further known sources of error: the electrons' incomplete convergence.
